# Thermal expansion and heat capacity: Ba2AuF7, polymorph S6

The nominal charges in Ba2AuF7 are Ba +2, Au +3 and F -1.

Thermal expansion and heat capacity of polymorph S6, from harmonic phonons in the learned potential
| At 300 K | Value | Error bar | The bar covers |
| --- | --- | --- | --- |
| Volume expansion, first order (10⁻⁶/K) | 94.6 | ±1.9 | the potential against DFT |
| Grüneisen parameter, αBV/Cv | 1.59 | ±0.01 | the potential against DFT |
| Cp (J/(K mol of atoms)) | 22.90 | ±0.03 | the expansion's bar |
| Vibrational entropy (J/(K mol of atoms)) | 31.82 | ±0.25 | the potential against DFT |
| Static bulk modulus (GPa) | 37.3 | ±0.8 | the potential against DFT |
| Cp (J/(g K)) | 0.379 | ±0.001 | the expansion's bar |
| Debye temperature of the hot limit, from the mean square frequency (K) | 527 | not calculated | nothing |

Linear expansion of S6 at 300 K, to first order (10⁻⁶/K)
| Run | Along a | Along b | Along c | Least principal value | Middle | Greatest |
| --- | --- | --- | --- | --- | --- | --- |
| Main | 43.7 | 71.1 | −20.6 | −20.6 | 44.1 | 71.1 |

Against temperature
| T (K) | Volume expansion, first order (10⁻⁶/K) | Volume expansion, quasi-harmonic over volume (10⁻⁶/K) | Cp, first order (J/(g K)) | Bulk modulus, quasi-harmonic over volume (GPa) |
| --- | --- | --- | --- | --- |
| 100 | 74.9 | none | 0.227 | none |
| 200 | 89.9 | none | 0.332 | none |
| 300 | 94.6 | none | 0.379 | none |
| 400 | 96.5 | none | 0.404 | none |

Sources of the error bar on the first-order volume expansion of S6, added in quadrature
| Source | Arithmetic | Change (10⁻⁶/K) |
| --- | --- | --- |
| the potential against DFT | 94.58 × (0.98²/0.98 − 1) | −1.89 |

Limits and warnings
No bar covers anharmonicity beyond the quasi-harmonic level or the functional's error. The test against DFT enters only as overall ratios of the forces in a fixed cell, and strains nothing, so the potential's error can be far over these bars, most of all in the bulk modulus.
A repeat of S6 in a supercell of 160 atoms had 0.47% of its interpolated modes imaginary beyond 0.3i THz, so it gives no value, and the results are sensitive to those settings.
For S6 the route over volume gave too little to compare with, so the expansion's bar lacks the two theories' difference, which may be its largest part.
In S6 52% of the rms force at 600 K isn't harmonic, so its values at that temperature and above are rough.
For Ba in S6 47% of the rms force isn't harmonic at 300 K, so that element's motion is rough from there.
No separate long-range electric term is added to the phonons, so the splitting of longitudinal from transverse optical modes is missing at Γ and rough near it.
Values above room temperature assume that the phase survives.

Wall time and hardware
The relaxation and the phonons at rest, under strain and at each volume, with their tests, in the learned potential, for S6 (20 atoms in the cell): 10 s on one H100 and 20 CPU cores, both shared with up to five other calculations.
